# Phonons of ErAsO4 in DFT: ErAs3O9

Calculated with VASP (r²SCAN+rVV10) and phonopy.

## The displacements

| Run | Atom | Displacement (Å) | Energy above the undisplaced cell (meV) | Restoring force over displacement (eV/Å²) | Electronic steps |
| --- | --- | --- | --- | --- | --- |
| 1 | O 1 | −0.0052 0.0155 0.0115 | 2.55 | 11.800 | 18 |
| 2 | O 1 | 0.0155 0.0052 −0.0115 | 1.05 | 7.015 | 14 |
| 3 | O 1 | −0.0052 0.0155 −0.0115 | 3.11 | 25.688 | 15 |
| 4 | As 41 | −0.0052 0.0155 0.0115 | 9.13 | 45.452 | 18 |
| 5 | Er 51 | −0.0052 0.0155 0.0115 | 2.78 | 13.880 | 16 |
| 6 | O 1 | 0.0052 −0.0155 −0.0115 | 2.25 | 12.229 | 19 |
| 7 | O 1 | −0.0155 −0.0052 0.0115 | 1.77 | 6.977 | 16 |
| 8 | O 1 | 0.0052 −0.0155 0.0115 | 6.87 | 24.111 | 15 |
| 9 | As 41 | 0.0052 −0.0155 −0.0115 | 8.98 | 45.005 | 15 |
| 10 | Er 51 | 0.0052 −0.0155 −0.0115 | 2.75 | 13.769 | 18 |

## The run that the report quotes

```
DAV:   9    -0.870677846550E+03    0.17620E-05   -0.81544E-05  1040   0.656E-02    0.301E-02
DAV:  10    -0.870677880092E+03   -0.33543E-04   -0.13548E-04   992   0.580E-02    0.173E-02
DAV:  11    -0.870677874112E+03    0.59798E-05   -0.24320E-05   888   0.333E-02    0.133E-02
DAV:  12    -0.870677868086E+03    0.60262E-05   -0.37173E-06   504   0.160E-02    0.106E-02
DAV:  13    -0.870677859260E+03    0.88260E-05   -0.18303E-06   464   0.139E-02    0.682E-03
DAV:  14    -0.870677843896E+03    0.15364E-04   -0.26830E-06   464   0.148E-02    0.206E-03
DAV:  15    -0.870677843194E+03    0.70186E-06   -0.16777E-06   464   0.130E-02
   1 F= -.87067784E+03 E0= -.87067784E+03  d E =-.278368E-23
```

```
  FREE ENERGIE OF THE ION-ELECTRON SYSTEM (eV)
  ---------------------------------------------------
  free  energy   TOTEN  =      -870.67784319 eV

  energy  without entropy=     -870.67784319  energy(sigma->0) =     -870.67784319
 POSITION                                       TOTAL-FORCE (eV/Angst)
 -----------------------------------------------------------------------------------
      6.19415      4.20280     -4.64599         0.028972     -0.060102     -0.090098
      1.24942     14.09226     -4.64599        -0.051915      0.037118     -0.088538
      1.24942      9.14753     -4.64599        -0.054216      0.041805     -0.081607
     -1.22295     11.61990      0.87963        -0.060402      0.024014     -0.092502
     -1.22295      6.67516      0.87963        -0.049651      0.042278     -0.088917
      3.69532      5.68667     -4.64599         0.295314     -0.217971     -0.290305
      1.22295      8.15904      0.87963         0.050000     -0.028186     -0.091766
     -1.24942     10.63141     -4.64599         0.048289     -0.037851     -0.086550
     -3.72178     13.10377      0.87963         0.045426     -0.032691     -0.087506
      3.69532     10.63141     -4.64599         0.048110     -0.031145     -0.082382
     -1.73043      6.19415      3.64245        -0.035632     -0.036808     -0.079288
      3.21430     11.13888     -7.40880        -0.032473     -0.051607     -0.092806
      0.74194     13.61125     -1.88318        -0.034411     -0.068253     -0.103848
      0.74194      8.66652     -1.88318        -0.030569     -0.037357     -0.081803
      0.74194      3.72178     -1.88318        -0.037888     -0.063766     -0.090572
      4.20280      6.16768     -1.88318         0.034310      0.053498     -0.068517
      1.73043      8.64005     -7.40880         0.034496      0.053720     -0.094217
     -0.74194     11.11241     -1.88318         0.050985      0.044844     -0.079360
     -0.74194      6.16768     -1.88318         0.034590      0.053569     -0.087907
      4.20280     11.11241     -1.88318         0.009552      0.044773     -0.065741
      3.69531      8.15904     -3.64245         0.041349     -0.011177      0.100271
      3.69531      3.21430     -3.64245         0.056484     -0.052185      0.076254
     -1.24942     13.10377     -3.64245         0.054643     -0.036709      0.088156
     -1.24942      8.15904     -3.64245         0.047375     -0.032440      0.088025
      3.69531     13.10377     -3.64245         0.051347     -0.043560      0.090040
     -1.22295      4.20280      1.88318        -0.031002      0.042510      0.105936
      3.72178      9.14753     -9.16807        -0.050491      0.039261      0.082251
      1.24942     11.61990     -3.64245        -0.043843      0.028640      0.100696
      1.24942      6.67516     -3.64245        -0.062737      0.041953      0.094902
     -1.22295      9.14753      1.88318        -0.055896      0.032410      0.090995
      1.73043      6.16769     -0.87963         0.035941      0.057674      0.093116
     -0.74194      8.64005     -6.40526         0.028105      0.048379      0.086692
     -3.21430     11.11242     -0.87963         0.036064      0.047610      0.089745
      4.20280      8.64005     -6.40526         0.039460      0.060576      0.085020
      1.73043     11.11242     -0.87963        -0.084469     -0.238472     -0.127705
      3.21430      8.66652     -0.87963        -0.038152     -0.031060      0.088326
      0.74194     11.13889     -6.40526        -0.035012     -0.053524      0.092052
     -1.73043     13.61126     -0.87963        -0.040401     -0.052394      0.084810
     -1.73043      8.66652     -0.87963        -0.028906     -0.043444      0.090223
      5.68667      6.19415     -6.40526        -0.049141     -0.145116      0.080981
      4.94990      4.92924     -5.53717        -0.219147      0.762203      0.438359
      2.47237      7.41710      0.00000        -0.001357     -0.017996      0.006026
     -0.00000      9.88947     -5.52562         0.006843      0.000700      0.005703
     -2.47237     12.36184     -0.00000         0.006414      0.002180     -0.006869
     -2.47237      7.41710      0.00000        -0.001748     -0.018203     -0.001436
      4.94473      7.41710     -2.76281         0.001002     -0.044754     -0.049892
      2.47237      9.88947     -8.28843        -0.008860     -0.004033      0.019208
      0.00000     12.36184     -2.76281        -0.020628      0.031276     -0.012378
     -0.00000      7.41710     -2.76281         0.005907     -0.014853     -0.002847
     -2.47237      9.88947      2.76281         0.019259      0.041841     -0.024637
      0.00000      4.94473     -0.00000        -0.023668     -0.010718      0.008268
      0.00000      0.00000      0.00000         0.038142     -0.032648      0.010123
      2.47237     12.36183     -5.52562        -0.000904      0.005520     -0.012244
      2.47237      7.41710     -5.52562         0.045170     -0.052130      0.021502
     -0.00000      9.88947     -0.00000        -0.043179     -0.017888      0.022593
      2.47237      4.94473     -2.76281         0.034562      0.022878     -0.042043
     -0.00000      7.41710      2.76281         0.001612     -0.009138      0.003578
     -2.47237      9.88947     -2.76281        -0.011569      0.017709      0.001132
      4.94473      7.41710     -8.28843         0.002081     -0.002076      0.012945
      2.47237      9.88947     -2.76281         0.006466     -0.048679     -0.053649
 -----------------------------------------------------------------------------------
    total drift:                                0.002837      0.003393     -0.000171
```

## Frequencies at the wave vectors that the supercell holds, in THz

(0.400, 0.200, −0.400): 2.79 2.94 3.36 3.47 4.13 4.25 4.95 5.36 5.83 5.85 6.49 6.56 7.19 7.30 7.85 9.29 9.51 9.74 10.59 10.90 11.92 12.74 13.40 14.30 14.34 14.59 15.29 15.37 22.21 23.12 23.47 23.72 24.00 24.64 24.76 25.78
